# Thermal expansion and heat capacity: NaZn6Cu6Ag5I24, polymorph S894

The nominal charges in NaZn6Cu6Ag5I24 are Na +1, Zn +2, Cu +1, Ag +1 and I -1.

Thermal expansion and heat capacity of polymorph S894, from harmonic phonons in the learned potential
| At 300 K | Value | Error bar | The bar covers |
| --- | --- | --- | --- |
| Volume expansion, first order (10⁻⁶/K) | 60.1 | ±6.0 | supercell, mesh and strain; the two theories |
| Volume expansion, quasi-harmonic over volume (10⁻⁶/K) | 66.0 | ±6.0 | the two theories; the fit's range |
| Grüneisen parameter, αBV/Cv | 1.03 | ±0.10 | supercell, mesh and strain; the two theories |
| Cp (J/(K mol of atoms)) | 24.85 | ±0.09 | supercell, mesh and strain; the expansion's bar |
| Vibrational entropy (J/(K mol of atoms)) | 49.49 | ±0.01 | supercell, mesh and strain |
| Static bulk modulus (GPa) | 21.3 | ±0.1 | supercell, mesh and strain |
| Bulk modulus, quasi-harmonic over volume (GPa) | 19.0 | ±0.1 | the fit's range |
| Cp (J/(g K)) | 0.238 | ±0.001 | supercell, mesh and strain; the expansion's bar |
| Debye temperature of the hot limit, from the mean square frequency (K) | 204 | not calculated | nothing |

Linear expansion of S894 at 300 K, to first order (10⁻⁶/K)
| Run | Along a | Along b | Along c | Least principal value | Middle | Greatest |
| --- | --- | --- | --- | --- | --- | --- |
| Main | 23.8 | 9.3 | 31.9 | 4.6 | 23.5 | 32.0 |
| Repeated with other settings | 23.7 | 9.7 | 31.6 | 5.2 | 23.5 | 31.8 |

Against temperature
| T (K) | Volume expansion, first order (10⁻⁶/K) | Volume expansion, quasi-harmonic over volume (10⁻⁶/K) | Cp, first order (J/(g K)) | Bulk modulus, quasi-harmonic over volume (GPa) |
| --- | --- | --- | --- | --- |
| 100 | 50.5 | 52.4 | 0.200 | 20.4 |
| 200 | 58.4 | 62.2 | 0.230 | 19.7 |
| 300 | 60.1 | 66.0 | 0.238 | 19.0 |
| 400 | 60.7 | 68.9 | 0.242 | 18.3 |
| 600 | 61.2 | none | 0.247 | none |

Sources of the error bar on the first-order volume expansion of S894, added in quadrature
| Source | Arithmetic | Change (10⁻⁶/K) |
| --- | --- | --- |
| supercell, mesh and strain | 60.48 − 60.09 | 0.39 |
| the two theories | 66.04 − 60.09 | 5.95 |

Limits and warnings
No bar covers anharmonicity beyond the quasi-harmonic level or the functional's error.
With the force constants interpolated between the supercell's own wave vectors, S894 has imaginary modes down to 0.14i THz, which are left out of any sum that meets them. At q = (−1/24, 1/12, 1/12) in the conventional cell's reciprocal axes, interpolation gives 0.14i THz, and a supercell that holds that wave vector gives 0.12 THz. So that mode is an artefact of the interpolation.
In S894 49% of the rms force at 600 K isn't harmonic, so its values at that temperature and above are rough.
For Cu in S894 50% of the rms force isn't harmonic at 300 K, so that element's motion is rough from there.
No separate long-range electric term is added to the phonons, so the splitting of longitudinal from transverse optical modes is missing at Γ and rough near it.
Values above room temperature assume that the phase survives.

Wall time and hardware
The relaxation and the phonons at rest, under strain and at each volume, with their tests, in the learned potential, for S894 (42 atoms in the cell): 11 s on one H100 and 20 CPU cores, both shared with up to five other calculations.
